# Phonons of F1 in DFT: Dy3V3Pb2F32

Calculated with VASP (r²SCAN+rVV10) and phonopy.

## The displacements

| Run | Atom | Displacement (Å) | Energy above the undisplaced cell (meV) | Restoring force over displacement (eV/Å²) | Electronic steps |
| --- | --- | --- | --- | --- | --- |
| 1 | F 1 | −0.0099 −0.0174 −0.0000 | 2.77 | 14.777 | 12 |
| 2 | F 1 | −0.0139 0.0144 −0.0000 | 3.60 | 18.748 | 15 |
| 3 | F 1 | 0.0015 0.0004 −0.0199 | 2.13 | 10.117 | 12 |
| 4 | F 3 | −0.0099 −0.0174 −0.0000 | 0.70 | 3.782 | 12 |
| 5 | F 3 | −0.0139 0.0144 −0.0000 | 1.94 | 9.240 | 12 |
| 6 | F 3 | 0.0015 0.0004 −0.0199 | 1.67 | 8.318 | 12 |
| 7 | F 5 | −0.0099 −0.0174 −0.0000 | 1.22 | 6.251 | 12 |
| 8 | F 5 | −0.0139 0.0144 −0.0000 | 1.27 | 6.669 | 12 |
| 9 | F 5 | 0.0015 0.0004 −0.0199 | 1.85 | 9.384 | 12 |
| 10 | F 7 | −0.0099 −0.0174 −0.0000 | 0.73 | 3.457 | 12 |
| 11 | F 7 | −0.0139 0.0144 −0.0000 | 4.56 | 23.797 | 15 |
| 12 | F 7 | 0.0015 0.0004 −0.0199 | 1.97 | 8.058 | 12 |
| 13 | F 9 | −0.0099 −0.0174 −0.0000 | 0.79 | 4.520 | 12 |
| 14 | F 9 | −0.0139 0.0144 −0.0000 | 1.77 | 9.203 | 12 |
| 15 | F 9 | 0.0015 0.0004 −0.0199 | 2.54 | 12.593 | 12 |
| 16 | F 11 | −0.0099 −0.0174 −0.0000 | 0.63 | 3.037 | 12 |
| 17 | F 11 | −0.0139 0.0144 −0.0000 | 2.43 | 12.320 | 12 |
| 18 | F 11 | 0.0015 0.0004 −0.0199 | 1.26 | 5.115 | 12 |
| 19 | F 13 | −0.0099 −0.0174 −0.0000 | 1.19 | 6.396 | 12 |
| 20 | F 13 | −0.0139 0.0144 −0.0000 | 1.42 | 7.096 | 12 |
| 21 | F 13 | 0.0015 0.0004 −0.0199 | 0.91 | 4.165 | 12 |
| 22 | F 15 | −0.0099 −0.0174 −0.0000 | 0.93 | 3.811 | 12 |
| 23 | F 15 | −0.0139 0.0144 −0.0000 | 5.13 | 25.637 | 13 |
| 24 | F 15 | 0.0015 0.0004 −0.0199 | 0.95 | 6.568 | 12 |
| 25 | F 17 | −0.0099 −0.0174 −0.0000 | 4.17 | 21.456 | 12 |
| 26 | F 17 | −0.0139 0.0144 −0.0000 | 1.02 | 4.437 | 12 |
| 27 | F 17 | 0.0015 0.0004 −0.0199 | 0.71 | 4.658 | 12 |
| 28 | F 19 | −0.0099 −0.0174 −0.0000 | 0.89 | 4.416 | 12 |
| 29 | F 19 | −0.0139 0.0144 −0.0000 | 1.36 | 6.798 | 12 |
| 30 | F 19 | 0.0015 0.0004 −0.0199 | 1.89 | 9.838 | 12 |
| 31 | F 21 | −0.0099 −0.0174 −0.0000 | 0.91 | 3.348 | 12 |
| 32 | F 21 | −0.0139 0.0144 −0.0000 | 3.25 | 16.365 | 12 |
| 33 | F 21 | 0.0015 0.0004 −0.0199 | 3.67 | 19.287 | 12 |
| 34 | F 23 | −0.0099 −0.0174 −0.0000 | 1.72 | 8.926 | 12 |
| 35 | F 23 | −0.0139 0.0144 −0.0000 | 0.84 | 4.135 | 12 |
| 36 | F 23 | 0.0015 0.0004 −0.0199 | 1.99 | 9.884 | 12 |
| 37 | F 25 | −0.0099 −0.0174 −0.0000 | 2.86 | 14.311 | 12 |
| 38 | F 25 | −0.0139 0.0144 −0.0000 | 0.68 | 3.478 | 12 |
| 39 | F 25 | 0.0015 0.0004 −0.0199 | 0.80 | 3.547 | 12 |
| 40 | F 27 | −0.0099 −0.0174 −0.0000 | 1.45 | 6.864 | 12 |
| 41 | F 27 | −0.0139 0.0144 −0.0000 | 1.28 | 5.688 | 12 |
| 42 | F 27 | 0.0015 0.0004 −0.0199 | 3.95 | 19.516 | 12 |
| 43 | F 29 | −0.0099 −0.0174 −0.0000 | 3.12 | 15.601 | 12 |
| 44 | F 29 | −0.0139 0.0144 −0.0000 | 0.38 | 2.362 | 12 |
| 45 | F 29 | 0.0015 0.0004 −0.0199 | 0.67 | 3.800 | 12 |
| 46 | F 31 | −0.0099 −0.0174 −0.0000 | 0.44 | 3.774 | 12 |
| 47 | F 31 | −0.0139 0.0144 −0.0000 | 1.19 | 4.880 | 12 |
| 48 | F 31 | 0.0015 0.0004 −0.0199 | 6.00 | 28.644 | 13 |
| 49 | F 33 | −0.0099 −0.0174 −0.0000 | 4.47 | 22.081 | 12 |
| 50 | F 33 | −0.0139 0.0144 −0.0000 | 1.71 | 8.395 | 12 |
| 51 | F 33 | 0.0015 0.0004 −0.0199 | 1.46 | 8.324 | 12 |
| 52 | F 35 | −0.0099 −0.0174 −0.0000 | 0.83 | 4.564 | 12 |
| 53 | F 35 | −0.0139 0.0144 −0.0000 | 1.83 | 9.158 | 12 |
| 54 | F 35 | 0.0015 0.0004 −0.0199 | 1.88 | 9.304 | 12 |
| 55 | F 37 | −0.0099 −0.0174 −0.0000 | 1.46 | 7.460 | 12 |
| 56 | F 37 | −0.0139 0.0144 −0.0000 | 1.83 | 8.638 | 12 |
| 57 | F 37 | 0.0015 0.0004 −0.0199 | 1.96 | 9.715 | 12 |
| 58 | F 39 | −0.0099 −0.0174 −0.0000 | 1.24 | 6.105 | 12 |
| 59 | F 39 | −0.0139 0.0144 −0.0000 | 1.01 | 5.146 | 12 |
| 60 | F 39 | 0.0015 0.0004 −0.0199 | 1.86 | 9.917 | 15 |
| 61 | F 41 | −0.0099 −0.0174 −0.0000 | 2.75 | 14.137 | 12 |
| 62 | F 41 | −0.0139 0.0144 −0.0000 | 1.45 | 7.057 | 12 |
| 63 | F 41 | 0.0015 0.0004 −0.0199 | 0.77 | 4.028 | 12 |
| 64 | F 43 | −0.0099 −0.0174 −0.0000 | 4.88 | 25.792 | 12 |
| 65 | F 43 | −0.0139 0.0144 −0.0000 | 2.23 | 11.005 | 12 |
| 66 | F 43 | 0.0015 0.0004 −0.0199 | 0.78 | 4.218 | 12 |
| 67 | F 45 | −0.0099 −0.0174 −0.0000 | 0.84 | 4.668 | 12 |
| 68 | F 45 | −0.0139 0.0144 −0.0000 | 3.21 | 16.214 | 15 |
| 69 | F 45 | 0.0015 0.0004 −0.0199 | 1.03 | 4.863 | 12 |
| 70 | F 47 | −0.0099 −0.0174 −0.0000 | 0.92 | 4.907 | 12 |
| 71 | F 47 | −0.0139 0.0144 −0.0000 | 2.72 | 13.703 | 12 |
| 72 | F 47 | 0.0015 0.0004 −0.0199 | 1.29 | 6.703 | 12 |
| 73 | F 49 | −0.0099 −0.0174 −0.0000 | 4.26 | 21.586 | 12 |
| 74 | F 49 | −0.0139 0.0144 −0.0000 | 1.10 | 4.957 | 12 |
| 75 | F 49 | 0.0015 0.0004 −0.0199 | 0.88 | 4.562 | 12 |
| 76 | F 51 | −0.0099 −0.0174 −0.0000 | 0.51 | 2.446 | 12 |
| 77 | F 51 | −0.0139 0.0144 −0.0000 | 2.06 | 10.311 | 12 |
| 78 | F 51 | 0.0015 0.0004 −0.0199 | 1.53 | 7.937 | 12 |
| 79 | F 53 | −0.0099 −0.0174 −0.0000 | 0.94 | 4.272 | 12 |
| 80 | F 53 | −0.0139 0.0144 −0.0000 | 1.11 | 6.235 | 12 |
| 81 | F 53 | 0.0015 0.0004 −0.0199 | 3.64 | 18.810 | 12 |
| 82 | F 55 | −0.0099 −0.0174 −0.0000 | 3.82 | 18.146 | 15 |
| 83 | F 55 | −0.0139 0.0144 −0.0000 | 0.84 | 5.314 | 12 |
| 84 | F 55 | 0.0015 0.0004 −0.0199 | 1.13 | 4.787 | 12 |
| 85 | F 57 | −0.0099 −0.0174 −0.0000 | 0.90 | 4.457 | 12 |
| 86 | F 57 | −0.0139 0.0144 −0.0000 | 1.20 | 6.034 | 12 |
| 87 | F 57 | 0.0015 0.0004 −0.0199 | 2.48 | 12.606 | 12 |
| 88 | F 59 | −0.0099 −0.0174 −0.0000 | 1.79 | 9.624 | 12 |
| 89 | F 59 | −0.0139 0.0144 −0.0000 | 1.11 | 5.797 | 12 |
| 90 | F 59 | 0.0015 0.0004 −0.0199 | 1.35 | 6.706 | 12 |
| 91 | F 61 | −0.0099 −0.0174 −0.0000 | 1.96 | 9.994 | 12 |
| 92 | F 61 | −0.0139 0.0144 −0.0000 | 0.81 | 4.681 | 12 |
| 93 | F 61 | 0.0015 0.0004 −0.0199 | 1.50 | 7.517 | 12 |
| 94 | F 63 | −0.0099 −0.0174 −0.0000 | 3.06 | 15.405 | 12 |
| 95 | F 63 | −0.0139 0.0144 −0.0000 | 0.57 | 2.996 | 12 |
| 96 | F 63 | 0.0015 0.0004 −0.0199 | 0.90 | 4.634 | 12 |
| 97 | V 65 | −0.0099 −0.0174 −0.0000 | 8.50 | 42.268 | 15 |
| 98 | V 65 | −0.0139 0.0144 −0.0000 | 8.80 | 44.025 | 12 |
| 99 | V 65 | 0.0015 0.0004 −0.0199 | 8.70 | 43.184 | 12 |
| 100 | V 67 | −0.0099 −0.0174 −0.0000 | 9.90 | 50.459 | 12 |
| 101 | V 67 | −0.0139 0.0144 −0.0000 | 8.26 | 41.386 | 12 |
| 102 | V 67 | 0.0015 0.0004 −0.0199 | 7.98 | 40.753 | 12 |
| 103 | V 69 | −0.0099 −0.0174 −0.0000 | 7.32 | 36.736 | 12 |
| 104 | V 69 | −0.0139 0.0144 −0.0000 | 8.19 | 41.563 | 12 |
| 105 | V 69 | 0.0015 0.0004 −0.0199 | 9.85 | 49.614 | 40 |
| 106 | Dy 71 | −0.0099 −0.0174 −0.0000 | 3.14 | 15.255 | 12 |
| 107 | Dy 71 | −0.0139 0.0144 −0.0000 | 2.66 | 13.523 | 12 |
| 108 | Dy 71 | 0.0015 0.0004 −0.0199 | 3.90 | 19.677 | 12 |
| 109 | Dy 73 | −0.0099 −0.0174 −0.0000 | 3.10 | 15.785 | 12 |
| 110 | Dy 73 | −0.0139 0.0144 −0.0000 | 2.58 | 12.850 | 12 |
| 111 | Dy 73 | 0.0015 0.0004 −0.0199 | 3.38 | 16.900 | 12 |
| 112 | Dy 75 | −0.0099 −0.0174 −0.0000 | 2.09 | 10.494 | 12 |
| 113 | Dy 75 | −0.0139 0.0144 −0.0000 | 2.70 | 13.855 | 12 |
| 114 | Dy 75 | 0.0015 0.0004 −0.0199 | 3.51 | 17.563 | 12 |
| 115 | Pb 77 | −0.0099 −0.0174 −0.0000 | 5.95 | 29.886 | 15 |
| 116 | Pb 77 | −0.0139 0.0144 −0.0000 | 5.70 | 28.676 | 12 |
| 117 | Pb 77 | 0.0015 0.0004 −0.0199 | 4.22 | 21.142 | 12 |
| 118 | Pb 79 | −0.0099 −0.0174 −0.0000 | 5.78 | 28.936 | 12 |
| 119 | Pb 79 | −0.0139 0.0144 −0.0000 | 4.40 | 22.229 | 12 |
| 120 | Pb 79 | 0.0015 0.0004 −0.0199 | 6.02 | 30.272 | 12 |
| 121 | F 1 | 0.0099 0.0174 0.0000 | 3.26 | 15.398 | 12 |
| 122 | F 1 | 0.0139 −0.0144 0.0000 | 3.68 | 17.871 | 12 |
| 123 | F 1 | −0.0015 −0.0004 0.0199 | 1.91 | 10.034 | 12 |
| 124 | F 3 | 0.0099 0.0174 0.0000 | 0.75 | 3.644 | 12 |
| 125 | F 3 | 0.0139 −0.0144 0.0000 | 1.67 | 8.997 | 12 |
| 126 | F 3 | −0.0015 −0.0004 0.0199 | 1.76 | 8.891 | 12 |
| 127 | F 5 | 0.0099 0.0174 0.0000 | 1.29 | 6.501 | 12 |
| 128 | F 5 | 0.0139 −0.0144 0.0000 | 1.35 | 6.608 | 12 |
| 129 | F 5 | −0.0015 −0.0004 0.0199 | 1.98 | 9.688 | 12 |
| 130 | F 7 | 0.0099 0.0174 0.0000 | 0.58 | 3.573 | 12 |
| 131 | F 7 | 0.0139 −0.0144 0.0000 | 4.54 | 21.796 | 12 |
| 132 | F 7 | −0.0015 −0.0004 0.0199 | 1.26 | 8.104 | 12 |
| 133 | F 9 | 0.0099 0.0174 0.0000 | 0.92 | 4.398 | 12 |
| 134 | F 9 | 0.0139 −0.0144 0.0000 | 1.80 | 8.877 | 12 |
| 135 | F 9 | −0.0015 −0.0004 0.0199 | 2.66 | 13.433 | 15 |
| 136 | F 11 | 0.0099 0.0174 0.0000 | 0.56 | 2.961 | 12 |
| 137 | F 11 | 0.0139 −0.0144 0.0000 | 2.57 | 12.881 | 12 |
| 138 | F 11 | −0.0015 −0.0004 0.0199 | 0.90 | 5.319 | 12 |
| 139 | F 13 | 0.0099 0.0174 0.0000 | 1.36 | 6.520 | 12 |
| 140 | F 13 | 0.0139 −0.0144 0.0000 | 1.33 | 6.893 | 12 |
| 141 | F 13 | −0.0015 −0.0004 0.0199 | 0.71 | 4.231 | 12 |
| 142 | F 15 | 0.0099 0.0174 0.0000 | 0.56 | 3.812 | 12 |
| 143 | F 15 | 0.0139 −0.0144 0.0000 | 5.60 | 28.196 | 12 |
| 144 | F 15 | −0.0015 −0.0004 0.0199 | 1.68 | 6.386 | 15 |
| 145 | F 17 | 0.0099 0.0174 0.0000 | 3.91 | 19.104 | 15 |
| 146 | F 17 | 0.0139 −0.0144 0.0000 | 0.70 | 4.407 | 12 |
| 147 | F 17 | −0.0015 −0.0004 0.0199 | 1.14 | 4.969 | 12 |
| 148 | F 19 | 0.0099 0.0174 0.0000 | 0.81 | 4.315 | 12 |
| 149 | F 19 | 0.0139 −0.0144 0.0000 | 1.31 | 6.728 | 12 |
| 150 | F 19 | −0.0015 −0.0004 0.0199 | 1.94 | 9.622 | 12 |
| 151 | F 21 | 0.0099 0.0174 0.0000 | 0.40 | 3.393 | 12 |
| 152 | F 21 | 0.0139 −0.0144 0.0000 | 3.46 | 17.390 | 12 |
| 153 | F 21 | −0.0015 −0.0004 0.0199 | 3.77 | 18.061 | 12 |
| 154 | F 23 | 0.0099 0.0174 0.0000 | 1.77 | 8.677 | 12 |
| 155 | F 23 | 0.0139 −0.0144 0.0000 | 0.80 | 4.294 | 12 |
| 156 | F 23 | −0.0015 −0.0004 0.0199 | 1.83 | 9.329 | 12 |
| 157 | F 25 | 0.0099 0.0174 0.0000 | 3.05 | 15.488 | 12 |
| 158 | F 25 | 0.0139 −0.0144 0.0000 | 0.66 | 3.478 | 12 |
| 159 | F 25 | −0.0015 −0.0004 0.0199 | 0.61 | 3.605 | 12 |
| 160 | F 27 | 0.0099 0.0174 0.0000 | 1.23 | 6.724 | 12 |
| 161 | F 27 | 0.0139 −0.0144 0.0000 | 0.92 | 5.560 | 12 |
| 162 | F 27 | −0.0015 −0.0004 0.0199 | 4.11 | 20.984 | 12 |
| 163 | F 29 | 0.0099 0.0174 0.0000 | 3.23 | 16.358 | 12 |
| 164 | F 29 | 0.0139 −0.0144 0.0000 | 0.54 | 2.399 | 12 |
| 165 | F 29 | −0.0015 −0.0004 0.0199 | 0.72 | 3.546 | 12 |
| 166 | F 31 | 0.0099 0.0174 0.0000 | 1.02 | 3.673 | 12 |
| 167 | F 31 | 0.0139 −0.0144 0.0000 | 0.69 | 4.695 | 12 |
| 168 | F 31 | −0.0015 −0.0004 0.0199 | 6.01 | 31.689 | 15 |
| 169 | F 33 | 0.0099 0.0174 0.0000 | 4.83 | 24.353 | 12 |
| 170 | F 33 | 0.0139 −0.0144 0.0000 | 1.62 | 8.403 | 12 |
| 171 | F 33 | −0.0015 −0.0004 0.0199 | 1.85 | 8.317 | 12 |
| 172 | F 35 | 0.0099 0.0174 0.0000 | 1.01 | 4.749 | 12 |
| 173 | F 35 | 0.0139 −0.0144 0.0000 | 1.92 | 9.764 | 12 |
| 174 | F 35 | −0.0015 −0.0004 0.0199 | 1.86 | 9.418 | 12 |
| 175 | F 37 | 0.0099 0.0174 0.0000 | 1.41 | 7.065 | 12 |
| 176 | F 37 | 0.0139 −0.0144 0.0000 | 1.69 | 9.181 | 12 |
| 177 | F 37 | −0.0015 −0.0004 0.0199 | 1.89 | 9.763 | 12 |
| 178 | F 39 | 0.0099 0.0174 0.0000 | 1.20 | 6.170 | 12 |
| 179 | F 39 | 0.0139 −0.0144 0.0000 | 0.99 | 4.996 | 12 |
| 180 | F 39 | −0.0015 −0.0004 0.0199 | 1.87 | 9.141 | 12 |
| 181 | F 41 | 0.0099 0.0174 0.0000 | 2.80 | 13.777 | 12 |
| 182 | F 41 | 0.0139 −0.0144 0.0000 | 1.41 | 7.435 | 12 |
| 183 | F 41 | −0.0015 −0.0004 0.0199 | 0.84 | 4.038 | 12 |
| 184 | F 43 | 0.0099 0.0174 0.0000 | 4.94 | 23.445 | 12 |
| 185 | F 43 | 0.0139 −0.0144 0.0000 | 2.20 | 11.327 | 12 |
| 186 | F 43 | −0.0015 −0.0004 0.0199 | 0.86 | 4.308 | 12 |
| 187 | F 45 | 0.0099 0.0174 0.0000 | 0.95 | 4.512 | 12 |
| 188 | F 45 | 0.0139 −0.0144 0.0000 | 3.02 | 14.971 | 12 |
| 189 | F 45 | −0.0015 −0.0004 0.0199 | 0.93 | 5.012 | 12 |
| 190 | F 47 | 0.0099 0.0174 0.0000 | 1.00 | 4.885 | 12 |
| 191 | F 47 | 0.0139 −0.0144 0.0000 | 2.54 | 12.795 | 12 |
| 192 | F 47 | −0.0015 −0.0004 0.0199 | 1.26 | 6.497 | 12 |
| 193 | F 49 | 0.0099 0.0174 0.0000 | 4.01 | 20.080 | 12 |
| 194 | F 49 | 0.0139 −0.0144 0.0000 | 0.83 | 5.087 | 12 |
| 195 | F 49 | −0.0015 −0.0004 0.0199 | 0.90 | 4.643 | 12 |
| 196 | F 51 | 0.0099 0.0174 0.0000 | 0.43 | 2.425 | 12 |
| 197 | F 51 | 0.0139 −0.0144 0.0000 | 1.98 | 10.063 | 12 |
| 198 | F 51 | −0.0015 −0.0004 0.0199 | 1.66 | 8.390 | 12 |
| 199 | F 53 | 0.0099 0.0174 0.0000 | 0.74 | 4.297 | 12 |
| 200 | F 53 | 0.0139 −0.0144 0.0000 | 1.34 | 6.190 | 12 |
| 201 | F 53 | −0.0015 −0.0004 0.0199 | 3.58 | 17.481 | 15 |
| 202 | F 55 | 0.0099 0.0174 0.0000 | 3.77 | 20.001 | 12 |
| 203 | F 55 | 0.0139 −0.0144 0.0000 | 1.23 | 5.200 | 15 |
| 204 | F 55 | −0.0015 −0.0004 0.0199 | 0.84 | 5.058 | 12 |
| 205 | F 57 | 0.0099 0.0174 0.0000 | 0.81 | 4.357 | 12 |
| 206 | F 57 | 0.0139 −0.0144 0.0000 | 1.18 | 6.090 | 12 |
| 207 | F 57 | −0.0015 −0.0004 0.0199 | 2.39 | 11.829 | 12 |
| 208 | F 59 | 0.0099 0.0174 0.0000 | 1.91 | 9.238 | 12 |
| 209 | F 59 | 0.0139 −0.0144 0.0000 | 1.15 | 5.759 | 12 |
| 210 | F 59 | −0.0015 −0.0004 0.0199 | 1.31 | 7.105 | 12 |
| 211 | F 61 | 0.0099 0.0174 0.0000 | 2.16 | 10.650 | 12 |
| 212 | F 61 | 0.0139 −0.0144 0.0000 | 1.01 | 4.656 | 12 |
| 213 | F 61 | −0.0015 −0.0004 0.0199 | 1.43 | 7.249 | 12 |
| 214 | F 63 | 0.0099 0.0174 0.0000 | 3.00 | 15.000 | 12 |
| 215 | F 63 | 0.0139 −0.0144 0.0000 | 0.59 | 2.948 | 12 |
| 216 | F 63 | −0.0015 −0.0004 0.0199 | 0.84 | 4.262 | 12 |
| 217 | V 65 | 0.0099 0.0174 0.0000 | 8.49 | 42.741 | 12 |
| 218 | V 65 | 0.0139 −0.0144 0.0000 | 8.77 | 43.988 | 15 |
| 219 | V 65 | −0.0015 −0.0004 0.0199 | 8.53 | 43.129 | 12 |
| 220 | V 67 | 0.0099 0.0174 0.0000 | 10.24 | 50.472 | 12 |
| 221 | V 67 | 0.0139 −0.0144 0.0000 | 8.52 | 42.741 | 12 |
| 222 | V 67 | −0.0015 −0.0004 0.0199 | 8.11 | 39.906 | 12 |
| 223 | V 69 | 0.0099 0.0174 0.0000 | 7.41 | 37.151 | 12 |
| 224 | V 69 | 0.0139 −0.0144 0.0000 | 8.20 | 40.487 | 15 |
| 225 | V 69 | −0.0015 −0.0004 0.0199 | 9.62 | 47.851 | 40 |
| 226 | Dy 71 | 0.0099 0.0174 0.0000 | 2.93 | 15.166 | 12 |
| 227 | Dy 71 | 0.0139 −0.0144 0.0000 | 2.82 | 14.022 | 12 |
| 228 | Dy 71 | −0.0015 −0.0004 0.0199 | 3.98 | 19.842 | 12 |
| 229 | Dy 73 | 0.0099 0.0174 0.0000 | 3.14 | 15.576 | 12 |
| 230 | Dy 73 | 0.0139 −0.0144 0.0000 | 2.51 | 12.858 | 12 |
| 231 | Dy 73 | −0.0015 −0.0004 0.0199 | 3.20 | 16.246 | 12 |
| 232 | Dy 75 | 0.0099 0.0174 0.0000 | 2.07 | 10.406 | 12 |
| 233 | Dy 75 | 0.0139 −0.0144 0.0000 | 2.83 | 13.875 | 15 |
| 234 | Dy 75 | −0.0015 −0.0004 0.0199 | 3.62 | 17.929 | 15 |
| 235 | Pb 77 | 0.0099 0.0174 0.0000 | 5.90 | 29.524 | 12 |
| 236 | Pb 77 | 0.0139 −0.0144 0.0000 | 5.76 | 28.805 | 15 |
| 237 | Pb 77 | −0.0015 −0.0004 0.0199 | 4.00 | 20.285 | 12 |
| 238 | Pb 79 | 0.0099 0.0174 0.0000 | 5.66 | 28.552 | 12 |
| 239 | Pb 79 | 0.0139 −0.0144 0.0000 | 4.47 | 22.185 | 15 |
| 240 | Pb 79 | −0.0015 −0.0004 0.0199 | 6.10 | 30.498 | 12 |

## The run that the report quotes

```
DAV:  34    -0.942776545938E+03   -0.13999E-07   -0.59624E-08  3744   0.182E-03    0.160E-03
DAV:  35    -0.942776545917E+03    0.20518E-07   -0.52292E-08  3696   0.179E-03    0.174E-03
DAV:  36    -0.942776545882E+03    0.35230E-07   -0.45960E-08  3696   0.152E-03    0.174E-03
DAV:  37    -0.942776545886E+03   -0.41764E-08   -0.38826E-08  3696   0.148E-03    0.177E-03
DAV:  38    -0.942776545861E+03    0.25233E-07   -0.34080E-08  3656   0.126E-03    0.179E-03
DAV:  39    -0.942776545864E+03   -0.32014E-08   -0.28949E-08  3648   0.129E-03    0.181E-03
DAV:  40    -0.942776545870E+03   -0.57335E-08   -0.24694E-08  3624   0.104E-03
   1 F= -.94277655E+03 E0= -.94277655E+03  d E =-.361637-143
```

```
  FREE ENERGIE OF THE ION-ELECTRON SYSTEM (eV)
  ---------------------------------------------------
  free  energy   TOTEN  =      -942.77654587 eV

  energy  without entropy=     -942.77654587  energy(sigma->0) =     -942.77654587
 POSITION                                       TOTAL-FORCE (eV/Angst)
 -----------------------------------------------------------------------------------
     -2.70210     -2.85820    -10.25276        -0.007184     -0.002782      0.011794
     -4.07732      4.15687    -10.25277        -0.009491     -0.000803      0.010958
     -7.97253      2.09501     -4.93103        -0.002327     -0.002535     -0.012613
     -2.60105      2.09440     -4.93081        -0.005189      0.002227     -0.010619
     -3.92485     -5.29421     -4.41947        -0.002250      0.013177     -0.007154
     -5.30007      1.72086     -4.41948         0.001887      0.001161     -0.008716
     -5.55501      1.59484     -9.45962        -0.006216      0.008091      0.015523
     -4.17979     -5.42023     -9.45961         0.004748     -0.001423      0.013921
     -2.04994     -2.05893    -12.57566        -0.008854      0.004138      0.013587
     -7.42142     -2.05832    -12.57588        -0.011064      0.004616      0.016222
     -5.62455      2.35336    -13.10968         0.000304      0.001986      0.004444
     -4.24933     -4.66172    -13.10967        -0.000472      0.002853      0.004470
     -0.54590     -0.09969     -2.18699        -0.006403      0.005744      0.022230
     -5.91738     -0.09908     -2.18721         0.001980     -0.005921      0.008638
     -1.44078     -0.06067     -5.88488         0.137484     -0.069841     -0.100260
     -6.81225     -0.06006     -5.88510         0.004336      0.008891     -0.018218
     -9.76364      0.51037     -6.49065         0.025406      0.015000     -0.058097
     -4.39216      0.50976     -6.49043         0.005814     -0.003824     -0.013927
     -2.96915     -2.76866     -4.18309        -0.002992     -0.001426     -0.006038
     -4.34437      4.24641     -4.18310         0.015033     -0.014038     -0.016070
     -3.96048     -0.70711     -9.90108         0.008893      0.012162     -0.003084
     -5.33570      6.30797     -9.90109        -0.003789      0.018210      0.012696
     -6.32970      4.53532     -0.76365        -0.007569     -0.007461      0.012831
     -4.95448     -2.47976     -0.76364        -0.002470     -0.003696      0.004859
     -0.22880     -0.44221    -13.61544        -0.000865     -0.002006      0.005570
     -5.60028     -0.44160    -13.61566         0.000416     -0.001013      0.003880
     -7.90781      2.02455    -10.30432         0.012403     -0.002353      0.003817
     -2.53633      2.02394    -10.30410         0.012484     -0.004342      0.003696
     -8.23885      0.07624     -3.35257         0.014015      0.015661      0.001097
     -2.86738      0.07564     -3.35235        -0.006799      0.004875      0.001618
     -0.37180     -0.93959     -8.00884        -0.103948     -0.016368     -0.538568
     -5.74328     -0.93898     -8.00906        -0.003030     -0.017078      0.001363
     -7.61832      0.70307     -8.20659        -0.000138      0.000590     -0.010490
     -2.24684      0.70246     -8.20637         0.002563     -0.012235     -0.009609
     -8.56977      2.88874     -7.89223         0.004095     -0.003703     -0.009139
     -3.19829      2.88813     -7.89201         0.003648     -0.003785     -0.005790
     -3.41874      0.06298    -12.19796         0.009035     -0.007701      0.012274
     -8.79021      0.06359    -12.19818         0.008955     -0.009650      0.015501
     -6.08800      2.47024     -7.17645        -0.005696      0.001868     -0.014106
     -4.71278     -4.54484     -7.17644        -0.005300     -0.004809     -0.015653
     -6.83700      3.75988     -3.28260        -0.000783     -0.023702      0.004210
     -5.46179     -3.25520     -3.28259         0.001481      0.000825     -0.000757
     -6.68216      3.87755     -9.17065        -0.002659      0.014648     -0.000862
     -5.30694     -3.13752     -9.17064        -0.005439     -0.012167     -0.001650
     -3.91393     -2.02021     -6.61147        -0.004768     -0.001587     -0.002221
     -5.28914      4.99486     -6.61148        -0.000162      0.008340     -0.047489
     -3.72877     -0.18316     -0.82397        -0.001429     -0.000020      0.004830
     -9.10025     -0.18255     -0.82419        -0.000931      0.002939      0.009188
     -1.54104     -0.62767    -10.63242         0.016273     -0.002911      0.003727
     -6.91252     -0.62706    -10.63264         0.004983     -0.007076     -0.001131
     -2.32401     -2.42427     -1.51137         0.001111      0.000325      0.005474
     -7.69548     -2.42367     -1.51159         0.013716     -0.004253      0.011599
     -6.34605      6.00828     -4.56642        -0.031841      0.004979     -0.180356
     -4.97083     -1.00679     -4.56641        -0.005265      0.007744     -0.013909
     -7.72919      4.54500     -6.09844         0.024711      0.052164     -0.045771
     -6.35397     -2.47007     -6.09843        -0.005050      0.008746      0.003334
     -7.96398      2.13066     -1.41244         0.001228      0.003777      0.007393
     -2.59250      2.13006     -1.41222         0.001606      0.003891      0.003947
     -3.96803     -4.80173     -1.63675        -0.003132     -0.000592      0.003884
     -5.34325      2.21334     -1.63676        -0.001654     -0.005188      0.005152
     -5.85466      4.80542    -11.90038         0.000685      0.005710      0.011179
     -4.47944     -2.20965    -11.90037         0.001016      0.005293      0.009533
     -8.32581      2.45646    -13.20077         0.000507      0.001270      0.005944
     -2.95433      2.45586    -13.20055         0.000511      0.000950      0.005282
     -2.98861     -1.41147    -11.11350        -0.013739     -0.001602     -0.025937
     -4.36383      5.60361    -11.11351         0.016954     -0.005109     -0.039801
     -7.03115      2.20718     -8.84238        -0.010594     -0.029705      0.000932
     -1.65968      2.20658     -8.84216        -0.021185      0.026648     -0.002983
     -6.78441      6.07378     -6.36063        -0.046143      0.001086      0.992125
     -5.41072     -0.94170     -6.34068         0.003672      0.003292      0.027692
     -4.03112     -1.68725     -2.57734         0.010141      0.000252     -0.005163
     -5.40634      5.32782     -2.57735        -0.039576      0.026717     -0.081018
     -7.00127      4.14633    -13.77159         0.005035     -0.001653     -0.025184
     -5.62605     -2.86875    -13.77158         0.001272     -0.002108     -0.022822
     -2.89523     -3.97814     -5.95669         0.008999      0.017176      0.048253
     -4.27045      3.03693     -5.95670         0.008315     -0.010976      0.052297
     -3.97103     -6.23528     -0.01507        -0.001287     -0.000833     -0.027925
     -5.34625      0.77979     -0.01508        -0.002079      0.004110     -0.017669
     -6.92034      1.66756     -3.13355        -0.011532      0.009419     -0.001800
     -1.54886      1.66696     -3.13333         0.015578     -0.023277     -0.014361
 -----------------------------------------------------------------------------------
    total drift:                               -0.020835     -0.022793      0.009625
```

## Frequencies at the wave vectors that the supercell holds, in THz

(0.500, 0.500, 0.000): 1.23 1.32 1.45 1.48 1.55 1.73 1.82 1.98 2.10 2.15 2.18 2.32 2.42 2.61 2.67 2.77 2.94 2.98 3.12 3.24 3.38 3.41 3.49 3.54 3.65 3.68 3.75 3.88 3.94 4.11 4.20 4.30 4.37 4.64 4.73 4.77 4.85 4.97 5.06 5.12 5.26 5.43 5.51 5.66 5.76 5.84 6.06 6.14 6.19 6.26 6.39 6.53 6.59 6.64 6.78 6.91 7.01 7.28 7.36 7.51 7.63 7.69 7.95 8.08 8.42 8.58 8.79 8.87 8.96 9.07 9.19 9.28 9.39 9.51 9.60 9.67 9.79 9.81 9.88 9.91 9.93 10.00 10.14 10.18 10.21 10.26 10.55 10.64 11.14 12.19 12.37 12.62 12.73 12.82 13.37 13.56 13.78 13.88 14.31 14.52 14.85 14.94 15.22 15.71 16.06 17.01 17.05 17.19 17.86 18.60 19.40 20.22 22.12 22.35 22.52 22.83 22.92 23.25 23.72 24.33

Further known sources of error: the phonons' missing dipole–dipole term.
